# Tests for magnetic moments: LiPa2Cr6CuO24

The nominal charges in LiPa2Cr6CuO24 are Li +1, Pa +5, Cr +6, Cu +1 and O -2.

Our DFT code, spin-polarised r²SCAN, polymorph F3 (state F1-1), seeded moments: parallel (some lines and columns)
Crystal: 34 atoms, lattice volume = 561.168 Å³
Starting moments: Σ|m| = 34 μB on 34 of 34 sites
SCF iter   1: F=-68050.948344 eV  dr2=7.49e1  M=0.000 μB ∫|m|=5.984 μB
SCF iter   2: F=-67974.379270 eV  dr2=1.40e2  M=4.011 μB ∫|m|=6.073 μB
SCF iter  18: F=-68104.500317 eV  dr2=1.14e-4  M=0.000 μB ∫|m|=0.136 μB
SCF iter  35: F=-68104.500682 eV  dr2=1.32e-10  M=0.000 μB ∫|m|=0.000 μB
SCF converged after 35 iterations
Magnetization: 0.0000 μB (138.0000 up, 138.0000 down)
Absolute magnetization: 0.0001 μB (∫|ρ↑−ρ↓|, with the PAW one-centre terms)
E sigma→0 (E₀):  -68104.500682 eV

Our DFT code, spin-polarised r²SCAN, polymorph F3 (state F1-1), seeded moments: opposed 1 (some lines and columns)
Crystal: 34 atoms, lattice volume = 561.168 Å³
Starting moments: Σ|m| = 34 μB on 34 of 34 sites
SCF iter   1: F=-68055.370093 eV  dr2=6.84e1  M=0.000 μB ∫|m|=8.717 μB
SCF iter   2: F=-68015.981143 eV  dr2=9.49e1  M=-0.124 μB ∫|m|=10.729 μB
SCF iter  25: F=-68104.500668 eV  dr2=9.98e-6  M=0.000 μB ∫|m|=0.016 μB
SCF iter  49: F=-68104.500682 eV  dr2=1.53e-10  M=0.000 μB ∫|m|=0.000 μB
SCF converged after 49 iterations
Magnetization: 0.0000 μB (138.0000 up, 138.0000 down)
Absolute magnetization: 0.0001 μB (∫|ρ↑−ρ↓|, with the PAW one-centre terms)
E sigma→0 (E₀):  -68104.500682 eV

Our DFT code, spin-polarised r²SCAN, polymorph F3 (state F1-1), seeded moments: opposed 2 (some lines and columns)
Crystal: 34 atoms, lattice volume = 561.168 Å³
Starting moments: Σ|m| = 34 μB on 34 of 34 sites
SCF iter   1: F=-68055.044515 eV  dr2=6.88e1  M=0.000 μB ∫|m|=8.244 μB
SCF iter   2: F=-68010.200534 eV  dr2=1.01e2  M=0.299 μB ∫|m|=10.461 μB
SCF iter  26: F=-68104.500658 eV  dr2=1.44e-5  M=0.000 μB ∫|m|=0.029 μB
SCF iter  51: F=-68104.500682 eV  dr2=2.35e-10  M=0.000 μB ∫|m|=0.000 μB
SCF converged after 51 iterations
Magnetization: 0.0000 μB (138.0000 up, 138.0000 down)
Absolute magnetization: 0.0001 μB (∫|ρ↑−ρ↓|, with the PAW one-centre terms)
E sigma→0 (E₀):  -68104.500682 eV

Our DFT code, spin-polarised r²SCAN, polymorph F2 (state F2-3), seeded moments: parallel (some lines and columns)
Crystal: 34 atoms, lattice volume = 503.545 Å³
Starting moments: Σ|m| = 34 μB on 34 of 34 sites
SCF iter   1: F=-68050.598215 eV  dr2=7.42e1  M=0.000 μB ∫|m|=5.942 μB
SCF iter   2: F=-68043.794120 eV  dr2=6.59e1  M=2.594 μB ∫|m|=5.487 μB
SCF iter  19: F=-68103.873721 eV  dr2=5.29e-4  M=0.000 μB ∫|m|=0.062 μB
SCF iter  36: F=-68103.874186 eV  dr2=2.09e-10  M=0.000 μB ∫|m|=0.000 μB
SCF converged after 36 iterations
Magnetization: 0.0000 μB (138.0000 up, 138.0000 down)
Absolute magnetization: 0.0001 μB (∫|ρ↑−ρ↓|, with the PAW one-centre terms)
E sigma→0 (E₀):  -68103.874186 eV

Our DFT code, spin-polarised r²SCAN, polymorph F2 (state F2-3), seeded moments: opposed 1 (some lines and columns)
Crystal: 34 atoms, lattice volume = 503.545 Å³
Starting moments: Σ|m| = 34 μB on 34 of 34 sites
SCF iter   1: F=-68054.786269 eV  dr2=6.79e1  M=0.000 μB ∫|m|=9.447 μB
SCF iter   2: F=-68065.192389 eV  dr2=4.26e1  M=-0.000 μB ∫|m|=10.758 μB
SCF iter  18: F=-68103.873370 eV  dr2=8.60e-4  M=0.000 μB ∫|m|=0.094 μB
SCF iter  35: F=-68103.874186 eV  dr2=3.62e-11  M=0.000 μB ∫|m|=0.000 μB
SCF converged after 35 iterations
Magnetization: 0.0000 μB (138.0000 up, 138.0000 down)
Absolute magnetization: 0.0001 μB (∫|ρ↑−ρ↓|, with the PAW one-centre terms)
E sigma→0 (E₀):  -68103.874186 eV

Our DFT code, spin-polarised r²SCAN, polymorph F2 (state F2-3), seeded moments: opposed 2 (some lines and columns)
Crystal: 34 atoms, lattice volume = 503.545 Å³
Starting moments: Σ|m| = 34 μB on 34 of 34 sites
SCF iter   1: F=-68053.897602 eV  dr2=6.89e1  M=0.000 μB ∫|m|=8.449 μB
SCF iter   2: F=-68057.865407 eV  dr2=5.01e1  M=0.006 μB ∫|m|=9.700 μB
SCF iter  19: F=-68103.874126 eV  dr2=7.69e-5  M=0.000 μB ∫|m|=0.024 μB
SCF iter  36: F=-68103.874186 eV  dr2=1.68e-10  M=0.000 μB ∫|m|=0.000 μB
SCF converged after 36 iterations
Magnetization: 0.0000 μB (138.0000 up, 138.0000 down)
Absolute magnetization: 0.0001 μB (∫|ρ↑−ρ↓|, with the PAW one-centre terms)
E sigma→0 (E₀):  -68103.874186 eV

Our DFT code, spin-polarised r²SCAN, polymorph S20 (state S18), seeded moments: parallel (some lines and columns)
Crystal: 34 atoms, lattice volume = 557.817 Å³
Starting moments: Σ|m| = 34 μB on 34 of 34 sites
SCF iter   1: F=-68048.463007 eV  dr2=7.74e1  M=0.000 μB ∫|m|=5.872 μB
SCF iter   2: F=-68002.230811 eV  dr2=1.10e2  M=4.004 μB ∫|m|=6.031 μB
SCF iter  25: F=-68104.446548 eV  dr2=1.23e-5  M=0.000 μB ∫|m|=0.018 μB
SCF iter  49: F=-68104.446566 eV  dr2=1.45e-9  M=0.000 μB ∫|m|=0.000 μB
SCF converged after 49 iterations
Magnetization: 0.0000 μB (138.0000 up, 138.0000 down)
Absolute magnetization: 0.0001 μB (∫|ρ↑−ρ↓|, with the PAW one-centre terms)
E sigma→0 (E₀):  -68104.446566 eV

Our DFT code, spin-polarised r²SCAN, polymorph S20 (state S18), seeded moments: opposed 1 (some lines and columns)
Crystal: 34 atoms, lattice volume = 557.817 Å³
Starting moments: Σ|m| = 34 μB on 34 of 34 sites
SCF iter   1: F=-68053.490424 eV  dr2=7.01e1  M=0.000 μB ∫|m|=9.754 μB
SCF iter   2: F=-68047.397173 eV  dr2=6.17e1  M=0.410 μB ∫|m|=11.243 μB
SCF iter  28: F=-68104.446564 eV  dr2=5.08e-7  M=0.000 μB ∫|m|=0.010 μB
SCF iter  54: F=-68104.446566 eV  dr2=1.19e-10  M=0.000 μB ∫|m|=0.000 μB
SCF converged after 54 iterations
Magnetization: 0.0000 μB (138.0000 up, 138.0000 down)
Absolute magnetization: 0.0001 μB (∫|ρ↑−ρ↓|, with the PAW one-centre terms)
E sigma→0 (E₀):  -68104.446566 eV

Our DFT code, spin-polarised r²SCAN, polymorph S20 (state S18), seeded moments: opposed 2 (some lines and columns)
Crystal: 34 atoms, lattice volume = 557.817 Å³
Starting moments: Σ|m| = 34 μB on 34 of 34 sites
SCF iter   1: F=-68052.557324 eV  dr2=7.14e1  M=0.000 μB ∫|m|=8.099 μB
SCF iter   2: F=-68036.112253 eV  dr2=7.37e1  M=-0.000 μB ∫|m|=10.025 μB
SCF iter  18: F=-68104.445752 eV  dr2=9.94e-4  M=0.000 μB ∫|m|=0.089 μB
SCF iter  35: F=-68104.446566 eV  dr2=7.04e-11  M=0.000 μB ∫|m|=0.000 μB
SCF converged after 35 iterations
Magnetization: 0.0000 μB (138.0000 up, 138.0000 down)
Absolute magnetization: 0.0001 μB (∫|ρ↑−ρ↓|, with the PAW one-centre terms)
E sigma→0 (E₀):  -68104.446566 eV

Our DFT code, spin-polarised r²SCAN, polymorph S22 (state S32), seeded moments: parallel (some lines and columns)
Crystal: 34 atoms, lattice volume = 539.408 Å³
Starting moments: Σ|m| = 34 μB on 34 of 34 sites
SCF iter   1: F=-68048.122817 eV  dr2=7.76e1  M=0.000 μB ∫|m|=5.878 μB
SCF iter   2: F=-68022.061862 eV  dr2=8.90e1  M=3.385 μB ∫|m|=6.019 μB
SCF iter  26: F=-68104.232209 eV  dr2=1.39e-5  M=0.000 μB ∫|m|=0.026 μB
SCF iter  51: F=-68104.232236 eV  dr2=1.74e-10  M=0.000 μB ∫|m|=0.000 μB
SCF converged after 51 iterations
Magnetization: 0.0000 μB (138.0000 up, 138.0000 down)
Absolute magnetization: 0.0001 μB (∫|ρ↑−ρ↓|, with the PAW one-centre terms)
E sigma→0 (E₀):  -68104.232236 eV

Our DFT code, spin-polarised r²SCAN, polymorph S22 (state S32), seeded moments: opposed 1 (some lines and columns)
Crystal: 34 atoms, lattice volume = 539.408 Å³
Starting moments: Σ|m| = 34 μB on 34 of 34 sites
SCF iter   1: F=-68052.730645 eV  dr2=7.08e1  M=0.000 μB ∫|m|=9.929 μB
SCF iter   2: F=-68061.237409 eV  dr2=4.72e1  M=-0.001 μB ∫|m|=10.942 μB
SCF iter  20: F=-68104.232160 eV  dr2=2.18e-5  M=0.000 μB ∫|m|=0.057 μB
SCF iter  38: F=-68104.232236 eV  dr2=8.82e-11  M=0.000 μB ∫|m|=0.000 μB
SCF converged after 38 iterations
Magnetization: 0.0000 μB (138.0000 up, 138.0000 down)
Absolute magnetization: 0.0001 μB (∫|ρ↑−ρ↓|, with the PAW one-centre terms)
E sigma→0 (E₀):  -68104.232236 eV

Our DFT code, spin-polarised r²SCAN, polymorph S22 (state S32), seeded moments: opposed 2 (some lines and columns)
Crystal: 34 atoms, lattice volume = 539.408 Å³
Starting moments: Σ|m| = 34 μB on 34 of 34 sites
SCF iter   1: F=-68052.198448 eV  dr2=7.16e1  M=0.000 μB ∫|m|=7.386 μB
SCF iter   2: F=-68051.933004 eV  dr2=5.70e1  M=0.001 μB ∫|m|=8.826 μB
SCF iter  19: F=-68104.232059 eV  dr2=8.26e-5  M=0.000 μB ∫|m|=0.078 μB
SCF iter  36: F=-68104.232236 eV  dr2=8.43e-11  M=0.000 μB ∫|m|=0.000 μB
SCF converged after 36 iterations
Magnetization: 0.0000 μB (138.0000 up, 138.0000 down)
Absolute magnetization: 0.0001 μB (∫|ρ↑−ρ↓|, with the PAW one-centre terms)
E sigma→0 (E₀):  -68104.232236 eV

Our DFT code, spin-polarised r²SCAN, polymorph S30, seeded moments: parallel (some lines and columns)
Crystal: 34 atoms, lattice volume = 592.725 Å³
Starting moments: Σ|m| = 34 μB on 34 of 34 sites
SCF iter   1: F=-68048.712829 eV  dr2=7.71e1  M=0.000 μB ∫|m|=5.894 μB
SCF iter   2: F=-67991.547570 eV  dr2=1.22e2  M=4.000 μB ∫|m|=6.091 μB
SCF iter  32: F=-68104.314338 eV  dr2=1.39e-6  M=0.000 μB ∫|m|=0.010 μB
SCF iter  63: F=-68104.314341 eV  dr2=9.09e-11  M=0.000 μB ∫|m|=0.000 μB
SCF converged after 63 iterations
Magnetization: 0.0000 μB (138.0000 up, 138.0000 down)
Absolute magnetization: 0.0001 μB (∫|ρ↑−ρ↓|, with the PAW one-centre terms)
E sigma→0 (E₀):  -68104.314341 eV

Our DFT code, spin-polarised r²SCAN, polymorph S30, seeded moments: opposed 1 (some lines and columns)
Crystal: 34 atoms, lattice volume = 592.725 Å³
Starting moments: Σ|m| = 34 μB on 34 of 34 sites
SCF iter   1: F=-68053.228491 eV  dr2=7.04e1  M=0.000 μB ∫|m|=8.983 μB
SCF iter   2: F=-68031.506908 eV  dr2=7.84e1  M=0.193 μB ∫|m|=10.683 μB
SCF iter  28: F=-68104.314333 eV  dr2=1.26e-6  M=0.000 μB ∫|m|=0.018 μB
SCF iter  54: F=-68104.314341 eV  dr2=1.50e-10  M=0.000 μB ∫|m|=0.000 μB
SCF converged after 54 iterations
Magnetization: 0.0000 μB (138.0000 up, 138.0000 down)
Absolute magnetization: 0.0001 μB (∫|ρ↑−ρ↓|, with the PAW one-centre terms)
E sigma→0 (E₀):  -68104.314341 eV

Our DFT code, spin-polarised r²SCAN, polymorph S30, seeded moments: opposed 2 (some lines and columns)
Crystal: 34 atoms, lattice volume = 592.725 Å³
Starting moments: Σ|m| = 34 μB on 34 of 34 sites
SCF iter   1: F=-68053.252342 eV  dr2=7.06e1  M=0.000 μB ∫|m|=8.455 μB
SCF iter   2: F=-68025.453573 eV  dr2=8.50e1  M=-0.070 μB ∫|m|=10.527 μB
SCF iter  21: F=-68104.314303 eV  dr2=5.95e-6  M=0.000 μB ∫|m|=0.045 μB
SCF iter  40: F=-68104.314341 eV  dr2=9.90e-11  M=0.000 μB ∫|m|=0.000 μB
SCF converged after 40 iterations
Magnetization: 0.0000 μB (138.0000 up, 138.0000 down)
Absolute magnetization: 0.0001 μB (∫|ρ↑−ρ↓|, with the PAW one-centre terms)
E sigma→0 (E₀):  -68104.314341 eV

Our DFT code, spin-polarised r²SCAN, polymorph S35, seeded moments: parallel (some lines and columns)
Crystal: 34 atoms, lattice volume = 549.549 Å³
Starting moments: Σ|m| = 34 μB on 34 of 34 sites
SCF iter   1: F=-68048.036178 eV  dr2=7.79e1  M=0.000 μB ∫|m|=5.870 μB
SCF iter   2: F=-68032.045457 eV  dr2=7.81e1  M=3.273 μB ∫|m|=5.899 μB
SCF iter  24: F=-68104.147736 eV  dr2=1.89e-5  M=0.000 μB ∫|m|=0.016 μB
SCF iter  47: F=-68104.147756 eV  dr2=1.97e-10  M=0.000 μB ∫|m|=0.000 μB
SCF converged after 47 iterations
Magnetization: 0.0000 μB (138.0000 up, 138.0000 down)
Absolute magnetization: 0.0001 μB (∫|ρ↑−ρ↓|, with the PAW one-centre terms)
E sigma→0 (E₀):  -68104.147756 eV

Our DFT code, spin-polarised r²SCAN, polymorph S35, seeded moments: opposed 1 (some lines and columns)
Crystal: 34 atoms, lattice volume = 549.549 Å³
Starting moments: Σ|m| = 34 μB on 34 of 34 sites
SCF iter   1: F=-68052.676294 eV  dr2=7.10e1  M=0.000 μB ∫|m|=9.819 μB
SCF iter   2: F=-68069.658849 eV  dr2=3.82e1  M=0.000 μB ∫|m|=10.820 μB
SCF iter  18: F=-68104.147546 eV  dr2=2.74e-4  M=0.000 μB ∫|m|=0.036 μB
SCF iter  34: F=-68104.147756 eV  dr2=4.21e-11  M=0.000 μB ∫|m|=0.000 μB
SCF converged after 34 iterations
Magnetization: 0.0000 μB (138.0000 up, 138.0000 down)
Absolute magnetization: 0.0001 μB (∫|ρ↑−ρ↓|, with the PAW one-centre terms)
E sigma→0 (E₀):  -68104.147756 eV

Our DFT code, spin-polarised r²SCAN, polymorph S35, seeded moments: opposed 2 (some lines and columns)
Crystal: 34 atoms, lattice volume = 549.549 Å³
Starting moments: Σ|m| = 34 μB on 34 of 34 sites
SCF iter   1: F=-68051.999689 eV  dr2=7.20e1  M=0.000 μB ∫|m|=8.238 μB
SCF iter   2: F=-68066.925515 eV  dr2=4.12e1  M=0.001 μB ∫|m|=9.107 μB
SCF iter  18: F=-68104.147535 eV  dr2=2.66e-4  M=0.000 μB ∫|m|=0.043 μB
SCF iter  35: F=-68104.147756 eV  dr2=3.26e-11  M=0.000 μB ∫|m|=0.000 μB
SCF converged after 35 iterations
Magnetization: 0.0000 μB (138.0000 up, 138.0000 down)
Absolute magnetization: 0.0001 μB (∫|ρ↑−ρ↓|, with the PAW one-centre terms)
E sigma→0 (E₀):  -68104.147756 eV

Our DFT code, spin-polarised r²SCAN, polymorph S38, seeded moments: parallel (some lines and columns)
Crystal: 34 atoms, lattice volume = 554.212 Å³
Starting moments: Σ|m| = 34 μB on 34 of 34 sites
SCF iter   1: F=-68048.511859 eV  dr2=7.73e1  M=0.000 μB ∫|m|=5.886 μB
SCF iter   2: F=-68022.629104 eV  dr2=8.85e1  M=3.476 μB ∫|m|=5.906 μB
SCF iter  22: F=-68104.313453 eV  dr2=2.46e-5  M=0.000 μB ∫|m|=0.037 μB
SCF iter  43: F=-68104.313501 eV  dr2=2.80e-10  M=0.000 μB ∫|m|=0.000 μB
SCF converged after 43 iterations
Magnetization: 0.0000 μB (138.0000 up, 138.0000 down)
Absolute magnetization: 0.0001 μB (∫|ρ↑−ρ↓|, with the PAW one-centre terms)
E sigma→0 (E₀):  -68104.313501 eV

Our DFT code, spin-polarised r²SCAN, polymorph S38, seeded moments: opposed 1 (some lines and columns)
Crystal: 34 atoms, lattice volume = 554.212 Å³
Starting moments: Σ|m| = 34 μB on 34 of 34 sites
SCF iter   1: F=-68053.433071 eV  dr2=7.02e1  M=0.000 μB ∫|m|=9.631 μB
SCF iter   2: F=-68064.521985 eV  dr2=4.36e1  M=0.007 μB ∫|m|=10.908 μB
SCF iter  18: F=-68104.313250 eV  dr2=3.20e-4  M=0.000 μB ∫|m|=0.039 μB
SCF iter  35: F=-68104.313501 eV  dr2=1.43e-11  M=0.000 μB ∫|m|=0.000 μB
SCF converged after 35 iterations
Magnetization: 0.0000 μB (138.0000 up, 138.0000 down)
Absolute magnetization: 0.0000 μB (∫|ρ↑−ρ↓|, with the PAW one-centre terms)
E sigma→0 (E₀):  -68104.313501 eV

Our DFT code, spin-polarised r²SCAN, polymorph S38, seeded moments: opposed 2 (some lines and columns)
Crystal: 34 atoms, lattice volume = 554.212 Å³
Starting moments: Σ|m| = 34 μB on 34 of 34 sites
SCF iter   1: F=-68053.449774 eV  dr2=7.03e1  M=0.000 μB ∫|m|=8.476 μB
SCF iter   2: F=-68058.251365 eV  dr2=5.03e1  M=0.020 μB ∫|m|=10.330 μB
SCF iter  19: F=-68104.313237 eV  dr2=3.46e-4  M=0.000 μB ∫|m|=0.037 μB
SCF iter  37: F=-68104.313501 eV  dr2=2.20e-11  M=0.000 μB ∫|m|=0.000 μB
SCF converged after 37 iterations
Magnetization: 0.0000 μB (138.0000 up, 138.0000 down)
Absolute magnetization: 0.0001 μB (∫|ρ↑−ρ↓|, with the PAW one-centre terms)
E sigma→0 (E₀):  -68104.313501 eV

Our DFT code, spin-polarised r²SCAN, polymorph S41, seeded moments: parallel (some lines and columns)
Crystal: 34 atoms, lattice volume = 551.052 Å³
Starting moments: Σ|m| = 34 μB on 34 of 34 sites
SCF iter   1: F=-68049.039246 eV  dr2=7.67e1  M=0.000 μB ∫|m|=5.866 μB
SCF iter   2: F=-68003.772600 eV  dr2=1.09e2  M=4.003 μB ∫|m|=6.145 μB
SCF iter  25: F=-68104.357643 eV  dr2=6.86e-6  M=0.000 μB ∫|m|=0.015 μB
SCF iter  48: F=-68104.357654 eV  dr2=3.63e-10  M=0.000 μB ∫|m|=0.000 μB
SCF converged after 48 iterations
Magnetization: 0.0000 μB (138.0000 up, 138.0000 down)
Absolute magnetization: 0.0001 μB (∫|ρ↑−ρ↓|, with the PAW one-centre terms)
E sigma→0 (E₀):  -68104.357654 eV

Our DFT code, spin-polarised r²SCAN, polymorph S41, seeded moments: opposed 1 (some lines and columns)
Crystal: 34 atoms, lattice volume = 551.052 Å³
Starting moments: Σ|m| = 34 μB on 34 of 34 sites
SCF iter   1: F=-68054.051946 eV  dr2=6.95e1  M=0.000 μB ∫|m|=8.953 μB
SCF iter   2: F=-68046.896388 eV  dr2=6.22e1  M=0.058 μB ∫|m|=10.714 μB
SCF iter  18: F=-68104.357397 eV  dr2=3.03e-4  M=0.000 μB ∫|m|=0.046 μB
SCF iter  34: F=-68104.357654 eV  dr2=5.90e-11  M=0.000 μB ∫|m|=0.000 μB
SCF converged after 34 iterations
Magnetization: 0.0000 μB (138.0000 up, 138.0000 down)
Absolute magnetization: 0.0001 μB (∫|ρ↑−ρ↓|, with the PAW one-centre terms)
E sigma→0 (E₀):  -68104.357654 eV

Our DFT code, spin-polarised r²SCAN, polymorph S41, seeded moments: opposed 2 (some lines and columns)
Crystal: 34 atoms, lattice volume = 551.052 Å³
Starting moments: Σ|m| = 34 μB on 34 of 34 sites
SCF iter   1: F=-68053.104940 eV  dr2=7.09e1  M=0.000 μB ∫|m|=7.617 μB
SCF iter   2: F=-68029.077697 eV  dr2=8.12e1  M=0.000 μB ∫|m|=9.696 μB
SCF iter  26: F=-68104.357646 eV  dr2=3.34e-6  M=0.000 μB ∫|m|=0.018 μB
SCF iter  51: F=-68104.357654 eV  dr2=1.06e-10  M=0.000 μB ∫|m|=0.000 μB
SCF converged after 51 iterations
Magnetization: 0.0000 μB (138.0000 up, 138.0000 down)
Absolute magnetization: 0.0001 μB (∫|ρ↑−ρ↓|, with the PAW one-centre terms)
E sigma→0 (E₀):  -68104.357654 eV

Our DFT code, spin-polarised r²SCAN, polymorph S50, seeded moments: parallel (some lines and columns)
Crystal: 34 atoms, lattice volume = 474.907 Å³
Starting moments: Σ|m| = 34 μB on 34 of 34 sites
SCF iter   1: F=-68047.505841 eV  dr2=7.76e1  M=0.000 μB ∫|m|=5.824 μB
SCF iter   2: F=-68064.785707 eV  dr2=4.39e1  M=2.000 μB ∫|m|=5.293 μB
SCF iter  19: F=-68103.953909 eV  dr2=6.27e-4  M=0.000 μB ∫|m|=0.069 μB
SCF iter  37: F=-68103.954489 eV  dr2=1.27e-10  M=0.000 μB ∫|m|=0.000 μB
SCF converged after 37 iterations
Magnetization: 0.0000 μB (138.0000 up, 138.0000 down)
Absolute magnetization: 0.0001 μB (∫|ρ↑−ρ↓|, with the PAW one-centre terms)
E sigma→0 (E₀):  -68103.954489 eV

Our DFT code, spin-polarised r²SCAN, polymorph S50, seeded moments: opposed 1 (some lines and columns)
Crystal: 34 atoms, lattice volume = 474.907 Å³
Starting moments: Σ|m| = 34 μB on 34 of 34 sites
SCF iter   1: F=-68052.191240 eV  dr2=7.07e1  M=0.000 μB ∫|m|=9.805 μB
SCF iter   2: F=-68076.208758 eV  dr2=3.07e1  M=-0.902 μB ∫|m|=10.829 μB
SCF iter  19: F=-68103.954209 eV  dr2=2.36e-4  M=0.000 μB ∫|m|=0.068 μB
SCF iter  36: F=-68103.954489 eV  dr2=3.35e-10  M=0.000 μB ∫|m|=0.000 μB
SCF converged after 36 iterations
Magnetization: 0.0000 μB (138.0000 up, 138.0000 down)
Absolute magnetization: 0.0001 μB (∫|ρ↑−ρ↓|, with the PAW one-centre terms)
E sigma→0 (E₀):  -68103.954489 eV

Our DFT code, spin-polarised r²SCAN, polymorph S50, seeded moments: opposed 2 (some lines and columns)
Crystal: 34 atoms, lattice volume = 474.907 Å³
Starting moments: Σ|m| = 34 μB on 34 of 34 sites
SCF iter   1: F=-68051.953304 eV  dr2=7.10e1  M=0.000 μB ∫|m|=8.375 μB
SCF iter   2: F=-68077.272689 eV  dr2=2.97e1  M=-0.000 μB ∫|m|=9.449 μB
SCF iter  19: F=-68103.954341 eV  dr2=1.79e-4  M=0.000 μB ∫|m|=0.029 μB
SCF iter  37: F=-68103.954489 eV  dr2=4.95e-11  M=0.000 μB ∫|m|=0.000 μB
SCF converged after 37 iterations
Magnetization: 0.0000 μB (138.0000 up, 138.0000 down)
Absolute magnetization: 0.0001 μB (∫|ρ↑−ρ↓|, with the PAW one-centre terms)
E sigma→0 (E₀):  -68103.954489 eV
